# Powder patterns and thermal motion: CsPoF3, polymorph S3

DFT here is VASP in r²SCAN+rVV10.

The nominal charges in CsPoF3 are Cs +1, Po +2 and F -1.

Conventional cell of polymorph S3 at 300 K, from DFT's static cell and PET-MAD's expansion by zero-point and thermal motion together
| Space group | a (Å) | b | c | α (°) | β | γ |
| --- | --- | --- | --- | --- | --- | --- |
| P1 | 9.558 | 9.570 | 11.496 | 77.0 | 80.7 | 85.2 |

Its highest X-ray peaks from 2θ = 3.1° to 70°, simulated for a wavelength of 1.5406 Å and lines 0.12° wide, each given by the reflection that adds the most at its top
| h k l | d (Å) | 2θ (°) | Peak's height (highest = 100) |
| --- | --- | --- | --- |
| 1 1 0 | 6.791 | 13.03 | 78 |
| 1 1 1 | 6.617 | 13.37 | 77 |
| 0 2 2 | 4.014 | 22.13 | 94 |
| 2 2 1 | 3.516 | 25.31 | 89 |
| 0 2 −2 | 3.239 | 27.52 | 100 |
| 0 0 4 | 2.770 | 32.29 | 60 |

Mean square displacements in S3 at 300 K, in PET-MAD (Å²)
| F | Cs | Po |
| --- | --- | --- |
| 0.0413 | 0.0315 | 0.0267 |

Limits and warnings
Texture, absorption, anomalous scattering and diffuse scattering are left out.
The peaks' angles have no error bar, since PET-MAD's relaxed structure is too far from DFT's for their lines to be compared.
For these phonons DFT's structure of S3 was relaxed afresh in PET-MAD, which changed it by 4.6% in volume and up to 0.80 Å in an atom's place. Only the thermal motion and expansion come from the result, which can differ from the search's structure too.
With the force constants interpolated between the supercell's own wave vectors, S3 has imaginary modes down to 0.08i THz, which are left out of any sum that meets them. At q = (0, 1/8, 1/8) in the conventional cell's reciprocal axes, interpolation gives 0.08i THz, and a supercell that holds that wave vector gives 0.14 THz. So that mode is an artefact of the interpolation.
In S3 54% of the rms force at 600 K isn't harmonic, so its values at that temperature and above are rough.
For Cs in S3 42% of the rms force isn't harmonic at 300 K, so that element's motion is rough from there.
No separate long-range electric term is added to the phonons, so the splitting of longitudinal from transverse optical modes is missing at Γ and rough near it.
No neutron scattering length is tabulated for Po in pymatgen, so there is no neutron pattern.

Potential
The potential here is PET-MAD (pet-mad-s v1.6.0), an open one that learned r²SCAN and covers these elements. It has no spin–orbit coupling, and no bar covers that. Po is given a mass of 208.98, and the heat and damage of radioactive decay are left out.
